# Local structure and the atoms' vibrations: NaB4SbF16, polymorph S182

The nominal charges in NaB4SbF16 are Na +1, B +3, Sb +3 and F -1.

Local structure and the atoms' vibrations of polymorph S182: near contacts, from the learned potential's harmonic phonons
| Pair | Contacts in the primitive cell | Mean length (Å) | Static variance (Å²) | Thermal σ² at 20 K (Å²) | At 300 K | Range of lengths (Å) | Range of σ² at 300 K |
| --- | --- | --- | --- | --- | --- | --- | --- |
| B–F | 28 | 1.361 | 0.0026 | 0.0022 | 0.0023 | 1.305 to 1.470 | 0.0018 to 0.0037 |
| Na–F from 2.25 Å | 12 | 2.333 | 0.0031 | 0.0077 | 0.0244 | 2.255 to 2.407 | 0.0158 to 0.0368 |
| Na–F from 2.84 Å | 2 | 2.843 | 0.0000 | 0.0160 | 0.1264 | 2.843 to 2.843 | 0.1264 to 0.1264 |
| Sb–F from 1.90 Å | 4 | 1.903 | 0.0000 | 0.0017 | 0.0019 | 1.901 to 1.905 | 0.0019 to 0.0019 |
| Sb–F from 2.22 Å | 4 | 2.226 | 0.0000 | 0.0037 | 0.0092 | 2.224 to 2.228 | 0.0091 to 0.0092 |

The atoms' vibrations in S182, where β is the reduced partition function ratio for a nominal isotope one unit heavier than the element's mean mass
| Element | Kinetic energy at 300 K (meV) | Mean force constant (N/m) | 1000 ln β per mass unit at 300 K | At 600 K |
| --- | --- | --- | --- | --- |
| B | 93.12 | 688 | 177.99 | 57.53 |
| F | 51.65 | 242 | 24.90 | 7.23 |
| Na | 41.09 | 43 | 3.72 | 0.95 |
| Sb | 42.09 | 355 | 1.04 | 0.28 |

Limits and warnings
The motion is harmonic, so the peaks are symmetric. These values have no error bar of their own.
For these phonons DFT's structure of S182 was relaxed afresh in the learned potential, which changed it by 3.6% in volume and up to 0.84 Å in an atom's place. The phonons are those of the result, which can differ from the search's structure too.
With the force constants interpolated between the supercell's own wave vectors, S182 has imaginary modes down to 0.37i THz, which are left out of any sum that meets them. At q = (−4/9, −1/9, 2/9) in the conventional cell's reciprocal axes, interpolation gives 0.37i THz, and a supercell that holds that wave vector gives 0.49 THz. So that mode is an artefact of the interpolation. False softness tends to overstate the atoms' thermal motion, and makes other values that hang on the lowest modes less sure.
In S182 65% of the rms force at 300 K isn't harmonic, so its values at that temperature and above are rough.
No separate long-range electric term is added to the phonons, so the splitting of longitudinal from transverse optical modes is missing at Γ and rough near it.
Neutrons are strongly absorbed by natural B, and that absorption is left out.

Wall time and hardware
The phonons, the pair distributions and the neutron spectra together, in the learned potential, for S182 (44 atoms in the cell): 94 s on one H100 and 20 CPU cores, both shared with up to five other calculations.
